# The removal of an element for S777: Na2Cu4TeCl8

Its self-consistent runs, the preliminary ones and those for corrections included. Energies and band edges depend on the cutoff and k-points, and different programs and functionals share no zero
| Program | Functional | Cutoff (eV) | Cell | Å³/atom | k-points | Energy (eV) | Pressure (GPa) | Largest force (eV/Å) |
| --- | --- | --- | --- | --- | --- | --- | --- | --- |
| VASP | r2scan+rvv10 (spin) | 500 | Cu4Te1Cl8 | 25.256 | 11 | −121.32787 |  | 0.3435 |
| VASP | r2scan+rvv10 (spin) | 600 | Cu4Te1Cl8 | 22.772 | 42 | −121.81811 | −0.181 | 0.2278 |
| VASP | r2scan+rvv10 (spin) | 600 | Cu4Te1Cl8 | 22.591 | 42 | −121.90399 | −0.014 | 0.0151 |
| VASP | r2scan+rvv10 (spin) | 500 | Cu4Te1Cl8 | 25.002 | 10 | −119.89553 |  | 0.6640 |
| VASP | r2scan+rvv10 (spin) | 600 | Cu4Te1Cl8 | 21.828 | 14 | −121.70048 | 0.246 | 0.1647 |
| VASP | r2scan+rvv10 (spin) | 600 | Cu4Te1Cl8 | 22.601 | 16 | −121.89163 | 0.022 | 0.0249 |
| VASP | r2scan+rvv10 (spin) | 600 | Cu4Te1Cl8 | 22.578 | 16 | −121.89042 | 0.012 | 0.0112 |
| VASP | r2scan+rvv10 (spin) | 600 | Cu4Te1Cl8 | 22.596 | 42 | −121.89161 | −0.021 | 0.0169 |
| VASP | r2scan+rvv10 | 500 | Cu4Te1Cl8 | 22.591 | 26 | −121.69713 |  | 0.1629 |
| VASP | r2scan+rvv10 (spin) | 500 | Cu4Te1Cl8 | 22.591 | 26 | −121.90227 |  | 0.0214 |
| VASP | r2scan+rvv10 (spin) | 500 | Cu4Te1Cl8 | 22.591 | 26 | −121.88250 |  | 0.0308 |
| VASP | r2scan+rvv10 (spin) | 500 | Cu4Te1Cl8 | 22.591 | 26 | −121.84702 |  | 0.0695 |
| VASP | r2scan+rvv10 (spin) | 500 | Cu4Te1Cl8 | 22.591 | 26 | −121.88249 |  | 0.0310 |
| VASP | r2scan+rvv10 (spin) | 500 | Cu4Te1Cl8 | 22.591 | 26 | −121.84716 |  | 0.0773 |
| VASP | r2scan+rvv10 (spin) | 500 | Cu4Te1Cl8 | 22.591 | 26 | −121.90227 |  | 0.0211 |
| VASP | r2scan+rvv10 (spin) | 500 | Cu8Te2Cl16 | 22.591 | 20 | −243.67986 |  | 0.0577 |
| VASP | r2scan+rvv10 (spin) | 500 | Cu4Te1Cl8 | 22.591 | 36 | −121.90191 |  | 0.0215 |
| VASP | r2scan+rvv10 (spin) | 500 | Cu8Te2Cl16 | 22.591 | 13 | −243.78615 |  | 0.0325 |
| VASP | r2scan+rvv10 (spin) | 500 | Cu8Te2Cl16 | 22.591 | 15 | −243.70184 |  | 0.0757 |
| VASP | r2scan+rvv10 (spin) | 500 | Cu4Te1Cl8 | 22.591 | 30 | −121.89926 |  | 0.0226 |
| VASP | r2scan+rvv10 (spin) | 500 | Cu8Te2Cl16 | 22.591 | 13 | −243.78159 |  | 0.0365 |
| VASP | r2scan+rvv10 (spin) | 500 | Cu8Te2Cl16 | 22.591 | 13 | −243.70396 |  | 0.0783 |
| VASP | r2scan+rvv10 (spin) | 500 | Cu8Te2Cl16 | 22.591 | 13 | −243.68623 |  | 0.0586 |
| VASP | r2scan+rvv10 (spin) | 500 | Cu8Te2Cl16 | 22.591 | 14 | −243.68042 |  | 0.0677 |
| VASP | r2scan+rvv10 (spin) | 500 | Cu8Te2Cl16 | 22.591 | 14 | −243.66581 |  | 0.0932 |
| VASP | r2scan+rvv10 (spin) | 500 | Cu4Te1Cl8 | 22.591 | 26 | −121.90227 |  | 0.0210 |
| VASP | r2scan+rvv10 (spin) | 600 | Cu4Te1Cl8 | 22.591 | 85 | −121.90455 | 0.074 | 0.0143 |
| VASP | r2scan+rvv10 (spin) | 600 | Cu4Te1Cl8 | 22.591 | 91 | −121.90499 | 0.067 | 0.0139 |
| VASP | r2scan+rvv10 (spin) | 600 | Cu8Te2Cl16 | 22.591 | 46 | −243.79541 | 0.048 | 0.0158 |
| VASP | r2scan+rvv10 | 500 | Cu4Te1Cl8 | 22.596 | 30 | −121.70697 |  | 0.1684 |
| VASP | r2scan+rvv10 (spin) | 500 | Cu4Te1Cl8 | 22.596 | 30 | −121.88107 |  | 0.0334 |
| VASP | r2scan+rvv10 (spin) | 500 | Cu4Te1Cl8 | 22.596 | 30 | −121.88107 |  | 0.0343 |
| VASP | r2scan+rvv10 (spin) | 500 | Cu8Te2Cl16 | 22.596 | 20 | −243.68419 |  | 0.0490 |
| VASP | r2scan+rvv10 (spin) | 500 | Cu4Te1Cl8 | 22.596 | 36 | −121.88362 |  | 0.0205 |
| VASP | r2scan+rvv10 (spin) | 500 | Cu4Te1Cl8 | 22.596 | 30 | −121.88444 |  | 0.0304 |
| VASP | r2scan+rvv10 (spin) | 500 | Cu4Te1Cl8 | 22.596 | 30 | −121.84395 |  | 0.0844 |
| VASP | r2scan+rvv10 (spin) | 500 | Cu4Te1Cl8 | 22.596 | 30 | −121.88445 |  | 0.0320 |
| VASP | r2scan+rvv10 (spin) | 500 | Cu8Te2Cl16 | 22.596 | 20 | −243.68769 |  | 0.0498 |
| VASP | r2scan+rvv10 (spin) | 500 | Cu4Te1Cl8 | 22.596 | 36 | −121.88381 |  | 0.0205 |
| VASP | r2scan+rvv10 (spin) | 600 | Cu4Te1Cl8 | 22.596 | 85 | −121.89027 | 0.059 | 0.0141 |
| VASP | r2scan+rvv10 (spin) | 600 | Cu4Te1Cl8 | 22.596 | 98 | −121.89066 | 0.064 | 0.0153 |
| VASP | r2scan+rvv10 (spin) | 600 | Cu4Te1Cl8 | 22.596 | 98 | −121.89068 | 0.058 | 0.0155 |
| VASP | r2scan+rvv10 (spin) | 600 | Cu8Te2Cl16 | 22.596 | 50 | −243.69872 | 0.009 | 0.0473 |
| VASP | r2scan+rvv10 (spin) | 500 | Cu4Te1Cl8 | 25.002 | 28 | −119.90278 |  | 0.6634 |
| VASP | r2scan+rvv10 (spin) | 500 | Cu4Te1Cl8 | 25.002 | 28 | −119.90278 |  | 0.6629 |
| VASP | r2scan+rvv10 (spin) | 500 | Cu8Te2Cl16 | 25.002 | 16 | −239.56756 |  | 0.6971 |
| VASP | r2scan+rvv10 (spin) | 500 | Cu4Te1Cl8 | 25.002 | 28 | −119.90269 |  | 0.6632 |
| VASP | r2scan+rvv10 (spin) | 500 | Cu4Te1Cl8 | 25.002 | 28 | −119.89727 |  | 0.6506 |
| VASP | r2scan+rvv10 (spin) | 500 | Cu1Cl2 | 23.128 | 25 | −24.36504 |  | 0.0871 |
| VASP | r2scan+rvv10 (spin) | 600 | Cu1Cl2 | 21.178 | 25 | −24.38651 | 0.010 | 0.0034 |
| VASP | r2scan+rvv10 (spin) | 600 | Cu1Cl2 | 21.162 | 25 | −24.38641 | 0.023 | 0.0008 |
| VASP | r2scan+rvv10 (spin) | 600 | Cu1Cl2 | 21.162 | 138 | −24.38654 | 0.098 | 0.0012 |
| VASP | r2scan+rvv10 | 500 | Cu1Cl2 | 21.162 | 41 | −24.13623 |  | 0.0245 |
| VASP | r2scan+rvv10 (spin) | 500 | Cu1Cl2 | 21.162 | 41 | −24.38822 |  | 0.0022 |
| VASP | r2scan+rvv10 (spin) | 500 | Cu2Cl4 | 21.162 | 34 | −48.74660 |  | 0.0020 |
| VASP | r2scan+rvv10 (spin) | 500 | Cu2Cl4 | 21.162 | 25 | −48.77504 |  | 0.0049 |
| VASP | r2scan+rvv10 (spin) | 500 | Cu2Cl4 | 21.162 | 32 | −48.78575 |  | 0.0073 |
| VASP | r2scan+rvv10 (spin) | 500 | Cu1Cl2 | 21.162 | 60 | −24.38831 |  | 0.0017 |
| VASP | r2scan+rvv10 (spin) | 500 | Cu2Cl4 | 21.162 | 37 | −48.75330 |  | 0.0093 |
| VASP | r2scan+rvv10 (spin) | 500 | Cu1Cl2 | 21.162 | 46 | −24.38849 |  | 0.0015 |
| VASP | r2scan+rvv10 (spin) | 600 | Cu2Cl4 | 21.162 | 58 | −48.78254 | 0.056 | 0.0100 |
| VASP | r2scan+rvv10 (spin) | 500 | Te8Cl32 | 33.565 | 4 | −416.43815 |  | 0.1289 |
| VASP | r2scan+rvv10 | 600 | Te8Cl32 | 29.219 | 2 | −417.06183 | −0.003 | 0.0088 |
| VASP | r2scan+rvv10 | 600 | Te8Cl32 | 29.219 | 8 | −417.07422 | 0.060 | 0.0093 |
| VASP | r2scan+rvv10 (spin) | 500 | Cu4Te8Cl4 | 28.560 | 6 | −272.89947 |  | 0.1284 |
| VASP | r2scan+rvv10 | 600 | Cu4Te8Cl4 | 27.335 | 6 | −272.97603 | −0.026 | 0.0181 |
| VASP | r2scan+rvv10 | 600 | Cu4Te8Cl4 | 27.335 | 26 | −272.97171 | −0.023 | 0.0174 |
| VASP | r2scan+rvv10 | 600 | Cu4Te8Cl4 | 27.335 | 18 | −272.97250 | −0.023 | 0.0173 |
| VASP | r2scan+rvv10 (spin) | 500 | Cu4Te1Cl8 | 25.060 | 10 | −121.84341 |  | 0.2329 |
| VASP | r2scan+rvv10 (spin) | 600 | Cu4Te1Cl8 | 22.538 | 14 | −122.06451 | −0.053 | 0.0060 |
| VASP | r2scan+rvv10 (spin) | 600 | Cu4Te1Cl8 | 22.522 | 19 | −122.05991 | 0.009 | 0.0069 |
| VASP | r2scan+rvv10 (spin) | 500 | Cu4Te1Cl8 | 22.596 | 11 | −121.88830 |  | 0.0369 |
| VASP | r2scan+rvv10 (spin) | 600 | Cu4Te1Cl8 | 22.597 | 16 | −121.89100 | −0.018 | 0.0174 |
| VASP | r2scan+rvv10 (spin) | 600 | Cu4Te1Cl8 | 22.596 | 98 | −121.89064 | 0.074 | 0.0153 |
